# Optical properties: Mg5Sn4O2F14, polymorph S58

The nominal charges in Mg5Sn4O2F14 are Mg +2, Sn +2, O -2 and F -1.

Optical properties of Mg5Sn4O2F14 in polymorph S58
Structure: S58 (P1), 25 atoms, standing for 100% of the weight at 300 K
That share includes any other orderings that were assigned to it
Method: independent electrons in r²SCAN+rVV10, shifted by 0.53 eV to HSE06's gap
Left out: excitons, local fields (not in the ±; a field response has them), transitions that need a phonon, spin–orbit coupling in the spectrum, bands over 28 eV up


VASP, static dielectric tensor before the shift
     E(ev)        X           Y           Z          XY          YZ          ZX
    0.000000    3.022791    3.201424    3.089400   -0.010890   -0.013900   -0.131519

VASP, HSE06's levels at the band edges (eV)
 k-point     1 :       0.0000    0.0000    0.0000
  band No.  band energies     occupation
     87       0.5616      2.00000
     88       1.7267      2.00000
     89       5.3389      0.00000
     90       5.4613      0.00000
 k-point     6 :       0.0000    0.0000    0.5000
  band No.  band energies     occupation
     87       0.6676      2.00000
     88       1.7266      2.00000
     89       5.3320      0.00000
     90       5.4288      0.00000

Direct transitions in r²SCAN+rVV10, with oscillator strengths f along x, y, z
lowest: 3.078 eV at (0, 0, 0.5), (Sn s 38%, O p 26%, F p 17% and Sn p 17%) → (Sn p 61% and F p 16%), f = 0.0367, 0.8324, 0.1501

First and highest prominent peaks of the mean ε₂ below 14 eV
5.08 eV: 2.91, Sn s → Sn p 16% and O p → Sn p 14%
6.82 eV: 3.53, F p → Sn p 22% and Sn s → Sn p 16%
7.92 eV: 2.33, F p → Sn p 27% and Sn s → Sn p 12%

Highest prominent peak of the loss function below 25 eV
23.4 eV: 0.99
the last 2 eV aren't reliable (no local fields, and the bands are running out); highest peak before them, 10.2 eV: 0.56

Colour of daylight after 10 µm (CIELAB)
after the shift: L* 100, a* 0, b* 0
with no shift: L* 100, a* 0, b* 0

Values (± is the change between k-meshes, and at least the last digit)
Gap in r²SCAN+rVV10 (eV): 3.08
Gap in HSE06 (eV): 3.61 ± 0.01
Least direct gap after the shift (eV): 3.61 ± 0.01
Gap in HSE06 with r²SCAN's spin–orbit change (eV): 3.59 ± 0.01
Mean electronic permittivity after the shift: 2.96 ± 0.01
Most that the missing bands could add to it, by the sum rule: 0.50
Mean permittivity with no shift: 3.10
Mean index at 589 nm: 1.779 ± 0.003
Birefringence at 589 nm without local fields: 0.098 ± 0.001
Abbe number: 16 ± 1
Energy at which absorption first reaches 1 per µm (eV): 3.66 ± 0.02
Absorption 0.5 eV above the least direct gap (1/µm): 12.9 ± 2.2
Exciton's radius in the hydrogen model (Å): 1.8 (under the model's least radius, 8; binding: no value)
Ideal solar efficiency of a 500 nm film (%): 0.7 ± 0.1
Solar limit of a perfect absorber with the same gap (%): 0.9 ± 0.1



Wall time and hardware
Rough PBE steps, only to start the orbitals (for the spectrum), in VASP at 600 eV, 25 atoms of S58 (P1), 22 k-points, 111 bands: 154 s on 16 CPU cores (AMD EPYC)
r²SCAN+rVV10, self-consistent (for the spectrum), in VASP at 600 eV, 25 atoms of S58 (P1), 22 k-points, 111 bands: 384 s on 16 CPU cores (AMD EPYC)
r²SCAN+rVV10, dielectric function at the held density (for the spectrum), in VASP at 600 eV, 25 atoms of S58 (P1), 20 k-points, 200 bands: 386 s on 16 CPU cores (AMD EPYC)
r²SCAN+rVV10, dielectric function at the held density (for the spectrum), in VASP at 600 eV, 25 atoms of S58 (P1), 46 k-points, 208 bands: 885 s on 16 CPU cores (AMD EPYC)
r²SCAN+rVV10, dipoles at single k-points at the held density (for the spectrum), in VASP at 600 eV, 25 atoms of S58 (P1), 3 k-points, 128 bands: 69 s on 16 CPU cores (AMD EPYC)
Rough PBE steps, only to start the orbitals (for HSE06's gap), in VASP at 500 eV, 25 atoms of S58 (P1), 5 k-points, 111 bands: 25 s on 16 CPU cores (Intel(R) Xeon(R) Processor)
r²SCAN, self-consistent (for HSE06's gap), in VASP at 500 eV, 25 atoms of S58 (P1), 5 k-points, 111 bands: 66 s on 16 CPU cores (Intel(R) Xeon(R) Processor)
r²SCAN, continued with the band edges' points (for HSE06's gap), in VASP at 500 eV, 25 atoms of S58 (P1), 6 k-points, 112 bands: 51 s on 16 CPU cores (Intel(R) Xeon(R) Processor)
HSE06, self-consistent from converged r²SCAN orbitals (for HSE06's gap), in VASP at 500 eV, 25 atoms of S58 (P1), 6 k-points, 104 bands: 593 s on 16 CPU cores (Intel(R) Xeon(R) Processor)
Rough PBE steps, only to start the orbitals (for the error bar of HSE06's gap), in VASP at 500 eV, 25 atoms of S58 (P1), 4 k-points, 111 bands: 26 s on 16 CPU cores (AMD EPYC)
r²SCAN, self-consistent (for the error bar of HSE06's gap), in VASP at 500 eV, 25 atoms of S58 (P1), 4 k-points, 111 bands: 61 s on 16 CPU cores (AMD EPYC)
r²SCAN, continued with the band edges' points (for the error bar of HSE06's gap), in VASP at 500 eV, 25 atoms of S58 (P1), 5 k-points, 112 bands: 71 s on 16 CPU cores (AMD EPYC)
HSE06, self-consistent from converged r²SCAN orbitals (for the error bar of HSE06's gap), in VASP at 500 eV, 25 atoms of S58 (P1), 5 k-points, 96 bands: 306 s on 16 CPU cores (AMD EPYC)
Rough PBE steps, only to start the orbitals (for the spin–orbit change), in VASP at 500 eV, 25 atoms of S58 (P1), 4 k-points, 112 bands: 17 s on 16 CPU cores (AMD EPYC)
r²SCAN, self-consistent (for the spin–orbit change), in VASP at 500 eV, 25 atoms of S58 (P1), 4 k-points, 112 bands: 35 s on 16 CPU cores (AMD EPYC)
r²SCAN, continued with the band edges' points (for the spin–orbit change), in VASP at 500 eV, 25 atoms of S58 (P1), 5 k-points, 112 bands: 44 s on 16 CPU cores (AMD EPYC)
Rough PBE steps, only to start the orbitals of spinors (for the spin–orbit change), in VASP at 500 eV, 25 atoms of S58 (P1), 6 k-points, 224 bands: 111 s on 16 CPU cores (AMD EPYC)
r²SCAN with spin–orbit coupling, self-consistent (for the spin–orbit change), in VASP at 500 eV, 25 atoms of S58 (P1), 6 k-points, 224 bands: 230 s on 16 CPU cores (AMD EPYC)
r²SCAN with spin–orbit coupling, continued with the band edges' points (for the spin–orbit change), in VASP at 500 eV, 25 atoms of S58 (P1), 7 k-points, 222 bands: 195 s on 16 CPU cores (AMD EPYC)

Further known sources of error: the limited number of empty bands.
